# The study of a defect for S134: LiPa2Cr6CuO24

Its self-consistent runs, the preliminary ones and those for corrections included. Energies and band edges depend on the cutoff and k-points, and different programs and functionals share no zero. A gap that is reported also takes in k-points off these meshes
| Program | Functional | Cutoff (eV) | Cell | Å³/atom | k-points | Energy (eV) | Band edges on its mesh (eV) | Pressure (GPa) | Largest force (eV/Å) |
| --- | --- | --- | --- | --- | --- | --- | --- | --- | --- |
| Our DFT code | r2scan+rvv10 | 500 | Li1Cu1Cr6Pa2O24 | 13.186 | 14 | −68084.57163 | 6.1695 6.8766 | −0.114 | 0.0645 |
| Our DFT code | r2scan+rvv10 | 500 | Li1Cu1Cr6Pa2O24 | 13.194 | 23 | −68084.57352 | 6.1719 6.8744 | 0.001 | 0.0071 |
| Our DFT code | r2scan+rvv10 | 500 | Li1Cu1Cr6Pa2O24 | 13.194 | 52 | −68084.57356 | 6.1796 6.8694 | 0.001 | 0.0071 |
| Our DFT code | r2scan+rvv10 | 500 | Li1Cu1Cr6Pa2O24 | 13.194 | 50 | −68084.57362 | 6.1710 6.8694 | 0.001 | 0.0071 |
| Our DFT code | r2scan (the frozen core as stored) | 500 | Li1Cu1Cr6Pa2O24 | 13.194 | 14 | −68104.86591 | 6.1786 6.8822 | 1.003 | 0.0647 |
| Our DFT code | r2scan (the frozen core as stored) | 500 | Li1Cu1Cr6Pa2O24 | 13.194 | 50 | −68104.86599 | 6.1819 6.8819 | 1.003 | 0.0647 |
| Our DFT code | r2scan (the frozen core as stored) | 500 | Li1Cu1Cr6Pa2O24 | 13.194 | 50 | −68104.86599 | 6.1819 6.8819 |  |  |
| Our DFT code | hse06 (the frozen core as stored) | 500 | Li1Cu1Cr6Pa2O24 | 13.194 | 10 | −68000.86735 | 5.8408 7.2491 |  |  |
| Our DFT code | r2scan (the frozen core as stored) | 500 | Li1Cu1Cr6Pa2O24 | 13.194 | 23 | −68104.86589 | 6.1828 6.8872 | 1.004 | 0.0647 |
| VASP | r2scan | 420 | Li1Cu1Cr6Pa2O24 | 13.194 | 23 | −475.36377 |  | −1.586 | 0.2075 |
| VASP | r2scan+rvv10 | 420 | Li1Cu1Cr6Pa2O24 | 13.194 | 23 | −467.40699 |  | −2.562 | 0.2610 |
| Our DFT code | r2scan | 500 | Li1Cu1Cr6Pa2O24 | 13.194 | 14 | −68104.83245 | 6.1790 6.8819 | 1.029 | 0.0580 |
| Our DFT code | r2scan | 500 | Li1Cu1Cr6Pa2O24 | 13.194 | 50 | −68104.83253 | 6.1823 6.8814 | 1.029 | 0.0580 |
| Our DFT code | r2scan | 500 | Li1Cu1Cr6Pa2O24 | 13.194 | 31 | −68104.83243 | 6.1755 6.8869 |  |  |
| Our DFT code | r2scan | 500 | Li1Cu1Cr6Pa2O24 | 13.194 | 50 | −68104.83253 | 6.1823 6.8814 |  |  |
| VASP | r2scan+rvv10 (spin) | 420 | Cr2 | 12.979 | 85 | −29.51491 |  | −3.070 | 0.0000 |
| VASP | r2scan+rvv10 | 420 | Cu1 | 11.438 | 145 | −10.53634 |  | −1.909 | 0.0000 |
| VASP | r2scan+rvv10 | 420 | Li1 | 21.007 | 104 | −2.31585 |  | 0.018 | 0.0000 |
| VASP | r2scan+rvv10 | 420 | Pa1 | 24.426 | 196 | −76.69117 |  | −0.413 | 0.0000 |
| Our DFT code | r2scan+rvv10 (spin) | 500 | Cr2O4 | 9.446 | 26 | −9039.81659 |  | −3.268 | 0.5787 |
| Our DFT code | r2scan+rvv10 (spin) | 500 | Cr2O4 | 9.347 | 36 | −9039.86204 |  | 0.037 | 0.0125 |
| Our DFT code | r2scan+rvv10 | 420 | Cr2O4 | 9.347 | 42 | −9037.42342 |  | −9.411 | 0.5069 |
| Our DFT code | r2scan+rvv10 (spin) | 420 | Cr2O4 | 9.347 | 42 | −9039.83802 |  | 0.040 | 0.0399 |
| Our DFT code | r2scan+rvv10 (spin) | 420 | Cr2O4 | 9.347 | 63 | −9039.39805 |  | −0.403 | 0.0231 |
| Our DFT code | r2scan+rvv10 (spin) | 420 | Cr4O8 | 9.347 | 38 | −18079.00005 |  | −0.263 | 0.5606 |
| Our DFT code | r2scan+rvv10 (spin) | 420 | Cr2O4 | 9.347 | 54 | −9039.84009 |  | 0.039 | 0.0336 |
| Our DFT code | r2scan+rvv10 (spin) | 420 | Cr4O8 | 9.347 | 39 | −18079.05853 |  | −0.223 | 0.1682 |
| Our DFT code | r2scan+rvv10 (spin) | 420 | Cr2O4 | 9.347 | 45 | −9039.83866 |  | 0.069 | 0.0128 |
| Our DFT code | r2scan+rvv10 (spin) | 420 | Cr4O8 | 9.347 | 24 | −18078.98517 |  | −0.253 | 0.5502 |
| Our DFT code | r2scan+rvv10 (spin) | 420 | Cr2O4 | 10.666 | 42 | −9039.11557 |  | −25.735 | 0.3150 |
| Our DFT code | r2scan+rvv10 (spin) | 420 | Cr2O4 | 10.666 | 63 | −9038.64891 |  | −26.400 | 0.4350 |
| Our DFT code | r2scan+rvv10 (spin) | 420 | Cr4O8 | 10.666 | 24 | −18077.50339 |  | −26.227 | 0.5691 |
| Our DFT code | r2scan+rvv10 (spin) | 500 | Cr4O8 | 9.320 | 24 | −18079.15155 |  | 0.095 | 0.0088 |
| Our DFT code | r2scan+rvv10 (spin) | 500 | Cr2O4 | 9.347 | 165 | −9039.86633 |  | 0.019 | 0.0233 |
| Our DFT code | r2scan+rvv10 (spin) | 500 | Cr4O8 | 9.320 | 90 | −18079.15035 |  | 0.115 | 0.0124 |
| Our DFT code | r2scan+rvv10 (spin) | 500 | Pa2O5 | 13.580 | 14 | −30163.68778 | 10.5243 13.8356 | −1.418 | 0.0323 |
| Our DFT code | r2scan+rvv10 | 500 | Pa2O5 | 13.496 | 10 | −30163.69037 | 10.6264 13.9624 | −0.010 | 0.0127 |
| Our DFT code | r2scan+rvv10 | 500 | Pa2O5 | 13.496 | 50 | −30163.69050 | 10.6612 13.9623 | −0.010 | 0.0129 |
| Our DFT code | r2scan+rvv10 (spin) | 500 | Cr2Cu2O8 | 11.701 | 18 | −24566.91464 | 6.5444 7.1129 | −2.826 | 0.4560 |
| Our DFT code | r2scan+rvv10 (spin) | 500 | Cr2Cu2O8 | 11.374 | 18 | −24566.96051 | 7.0445 7.5275 | −0.023 | 0.0145 |
| Our DFT code | r2scan+rvv10 (spin) | 500 | Cr2Cu2O8 | 11.374 | 76 | −24566.96043 | 7.0903 7.5275 | −0.023 | 0.0145 |
| Our DFT code | r2scan+rvv10 | 420 | Cr2Cu2O8 | 11.374 | 24 | −24566.22993 |  | 0.390 | 0.4496 |
| Our DFT code | r2scan+rvv10 (spin) | 420 | Cr2Cu2O8 | 11.374 | 24 | −24566.90532 | 7.0921 7.5343 | 0.014 | 0.0110 |
| Our DFT code | r2scan+rvv10 (spin) | 420 | Cr2Cu2O8 | 11.374 | 30 | −24566.90867 | 6.9008 7.5370 | 0.123 | 0.0874 |
| Our DFT code | r2scan+rvv10 (spin) | 420 | Cr4Cu4O16 | 11.374 | 16 | −49133.81444 | 6.8760 7.6041 | 0.113 | 0.0878 |
| Our DFT code | r2scan+rvv10 (spin) | 420 | Cr2Cu2O8 | 12.979 | 32 | −24565.59922 | 5.1279 5.5046 | −19.305 | 2.9692 |
| Our DFT code | r2scan+rvv10 (spin) | 420 | Cr2Cu2O8 | 12.979 | 42 | −24565.61219 | 4.9426 5.5126 | −19.256 | 2.9832 |
| Our DFT code | r2scan+rvv10 (spin) | 420 | Cr2Cu2O8 | 12.979 | 32 | −24565.59922 | 5.1274 5.5040 | −19.305 | 2.9696 |
| Our DFT code | r2scan+rvv10 (spin) | 500 | Cr2Cu2O8 | 11.374 | 86 | −24566.96380 | 6.8988 7.5223 | 0.087 | 0.0825 |
| Our DFT code | r2scan+rvv10 (spin) | 500 | Li1Cr3O8 | 11.576 | 21 | −14900.56375 | 5.4629 6.6343 | −2.610 | 0.5922 |
| Our DFT code | r2scan+rvv10 (spin) | 500 | Li1Cr3O8 | 11.370 | 17 | −14900.58428 | 5.7093 6.8876 | 0.039 | 0.0248 |
| Our DFT code | r2scan+rvv10 | 420 | Li1Cr3O8 | 11.370 | 17 | −14898.44066 |  | −2.000 | 1.4953 |
| Our DFT code | r2scan+rvv10 (spin) | 420 | Li1Cr3O8 | 11.370 | 17 | −14900.53541 | 5.7100 6.8883 | 0.080 | 0.0242 |
| Our DFT code | r2scan+rvv10 (spin) | 420 | Li2Cr6O16 | 11.370 | 9 | −29801.04931 | 5.6507 6.9047 | 0.057 | 0.0666 |
| Our DFT code | r2scan+rvv10 (spin) | 420 | Li1Cr3O8 | 11.370 | 18 | −14900.53554 | 5.7040 6.9540 | 0.079 | 0.0243 |
| Our DFT code | r2scan+rvv10 (spin) | 500 | Li1Cr3O8 | 11.370 | 82 | −14900.58469 | 5.7134 6.8874 | 0.037 | 0.0249 |

Its other runs
| Program | Run | Functional | Cutoff or basis | Atoms | k-mesh | Charge | Energy (eV) | Levels round the gap (eV) |
| --- | --- | --- | --- | --- | --- | --- | --- | --- |
| VASP | supercell | pbesol | 300 eV | 68 | one point |  | −557.34387 | 3.216 3.315 3.992 4.082 |
| VASP | supercell | pbesol | 300 eV | 67 | one point | -1 | −548.29962 | 2.660 3.080 3.808 3.880 |
| VASP | supercell | pbesol | 300 eV | 67 | one point | +1 | −553.58324 | 1.805 1.861 2.349 3.699 |
| VASP | supercell | pbesol | 300 eV | 67 | one point | +1 | −553.58168 | 1.807 1.865 2.343 3.696 |
| VASP | supercell | pbesol | 300 eV | 67 | one point | +1 | −552.66443 | 2.646 3.113 3.469 3.790 |
| VASP | supercell | pbesol | 300 eV | 67 | one point |  | −551.29466 | 1.845 2.210 3.741 3.807; 1.845 2.027 2.871 3.765 |
| VASP | supercell | pbesol | 300 eV | 67 | one point |  | −551.29446 | 1.845 2.225 3.746 3.811; 1.842 2.015 2.887 3.769 |
| VASP | supercell | pbesol | 300 eV | 67 | one point |  | −551.29300 | 1.855 2.209 3.743 3.808; 1.845 2.046 2.872 3.766 |
| VASP | supercell | r2scan+rvv10 | 420 eV | 68 | one point |  | −934.83475 | 2.873 2.962 3.700 3.774 |
| VASP | supercell | r2scan+rvv10 | 420 eV | 67 | one point | -1 | −919.84119 | 2.240 2.729 3.514 3.575 |
| VASP | supercell | r2scan+rvv10 | 420 eV | 67 | one point | +1 | −923.11508 | 2.223 2.759 3.203 3.490 |
| VASP | supercell distorted for a carrier | pbesol | 300 eV | 67 | one point | -1 | −548.21487 | 2.661 3.281 3.795 3.855 |
| VASP | supercell distorted for a carrier | pbesol | 300 eV | 67 | one point | -1 | −548.20100 | 2.640 3.300 3.794 3.855 |
| VASP | supercell distorted for a carrier | pbesol | 300 eV | 67 | one point | -1 | −548.21274 | 2.649 3.285 3.799 3.856 |
| VASP | supercell distorted for a carrier | pbesol | 300 eV | 67 | one point | -1 | −548.18161 | 2.588 3.319 3.799 3.855 |
| VASP | supercell distorted for a carrier | pbesol | 300 eV | 67 | one point | -1 | −548.19798 | 2.599 3.299 3.800 3.860 |
| VASP | supercell distorted for a carrier | r2scan+rvv10 | 420 eV | 67 | one point | -1 | −919.72526 | 2.236 2.990 3.499 3.543 |
| VASP | supercell | pbesol | 300 eV | 67 | one point | -1 | −548.30107 | 2.633 3.094 3.810 3.881 |
| VASP | supercell | pbesol | 300 eV | 68 | one point |  | −557.33557 | 3.212 3.308 3.993 4.081 |
